# The exfoliation calculation for S87: NiH2BrN

Its self-consistent runs, the preliminary ones and those for corrections included. Energies and band edges depend on the cutoff and k-points, and different programs and functionals share no zero
| Program | Functional | Cutoff (eV) | Cell | Å³/atom | k-points | Energy (eV) | Pressure (GPa) | Largest force (eV/Å) |
| --- | --- | --- | --- | --- | --- | --- | --- | --- |
| VASP | r2scan+rvv10 (spin) | 600 | Ni2N2H4Br2 | 12.734 | 80 | −86.18689 | −0.023 | 0.0157 |
| VASP | r2scan+rvv10 (spin) | 600 | Ni2N2H4Br2 | 39.120 | 20 | −85.76318 | −0.080 | 0.2126 |
| VASP | r2scan+rvv10 (spin) | 600 | Ni2N2H4Br2 | 39.120 | 20 | −85.76463 | −0.105 | 0.0017 |
| VASP | r2scan+rvv10 (spin) | 600 | Ni2N2H4Br2 | 38.807 | 20 | −85.76612 | −0.052 | 0.0124 |
| VASP | r2scan+rvv10 (spin) | 600 | Ni2N2H4Br2 | 38.807 | 20 | −85.76450 | −0.020 | 0.0012 |
| VASP | r2scan+rvv10 (spin) | 600 | Ni2N2H4Br2 | 38.637 | 20 | −85.76604 | −0.008 | 0.0129 |
| VASP | r2scan+rvv10 (spin) | 600 | Ni2N2H4Br2 | 12.734 | 116 | −86.18467 | −0.015 | 0.0223 |
| VASP | r2scan+rvv10 (spin) | 600 | Ni2N2H4Br2 | 12.734 | 110 | −86.18683 | −0.021 | 0.0201 |
| VASP | r2scan+rvv10 (spin) | 600 | Ni2N2H4Br2 | 12.646 | 170 | −86.07963 | −0.082 | 0.2054 |
| VASP | r2scan+rvv10 (spin) | 600 | Ni2N2H4Br2 | 13.063 | 80 | −86.17790 | −0.340 | 0.0544 |
| VASP | r2scan+rvv10 (spin) | 600 | Ni2N2H4Br2 | 12.756 | 170 | −86.08248 | −0.168 | 0.2046 |
| VASP | r2scan+rvv10 (spin) | 600 | Ni2N2H4Br2 | 12.646 | 110 | −86.11606 | 0.072 | 0.1722 |
| VASP | r2scan+rvv10 (spin) | 600 | Ni2N2H4Br2 | 12.754 | 110 | −86.11811 | −0.123 | 0.1417 |
